# Optical properties: SrMnAg2I8, polymorph S15

The nominal charges in SrMnAg2I8 are Sr +2, Mn +4, Ag +1 and I -1.

Optical properties of SrMnAg2I8 in polymorph S15
Structure: S15 (P1), 48 atoms
Spins: collinear, with opposed sublattices, the lowest order found in this cell; U − J: Mn 1.8 eV, as calculated in VASP for this composition, chosen within the range tried to match HSE06's moment
Method: independent electrons in r²SCAN+rVV10+U, shifted by 0.53 eV to HSE06's gap
Left out: excitons, local fields (not in the ±; a field response has them), transitions that need a phonon, spin–orbit coupling in the spectrum, bands over 22 eV up, transitions within an open shell
Not converged: absorption just above the edge, and so its onset and a film's efficiency


VASP, diagonal of the static dielectric tensor before the shift (principal values and birefringence use the whole tensor)
     E(ev)        X           Y           Z
    0.000000    5.711034   10.549417    4.765821

VASP, HSE06's levels at the band edges (eV)
 spin component 2
 k-point     1 :       0.0000    0.0000    0.0000
  band No.  band energies     occupation
    237       2.2839      1.00000
    238       2.3693      1.00000
    239       3.8356      0.00000
    240       4.1003      0.00000
 spin component 1
 k-point     1 :       0.0000    0.0000    0.0000
  band No.  band energies     occupation
    237       2.2928      1.00000
    238       2.3167      1.00000
    239       3.8356      0.00000
    240       4.1003      0.00000

Direct transitions in r²SCAN+rVV10+U, with oscillator strengths f along x, y, z
lowest: 0.937 eV at Γ in spin 2, (I p 68% and Ag d 20%) → (I p 84%), f = 0.0010, 0.0237, 0.0040
lowest with f ≥ 0.05: 1.003 eV at Γ in spin 2, (I p 72% and Ag d 24%) → (I p 84%), f = 0.0040, 0.0583, 0.0684

First and highest prominent peaks of the mean ε₂ below 11 eV
2.20 eV: 7.91, I p → I p 64% and Ag d → I p 18%
7.14 eV: 6.71, I p → Sr d 29% and I p → I d 11%

Gap within each spin, in r²SCAN+U and in HSE06, both at 500 eV on a 3×1×1 mesh plus the band edges' points, with no rVV10 (eV)
spin 1: 0.98, 1.52
spin 2: 0.93, 1.47

Colour of daylight after 10 µm (CIELAB)
after the shift: L* 0, a* 0, b* 0
with no shift: L* 0, a* 0, b* 0

Values (± is the change between k-meshes, and at least the last digit; the spectrum's two meshes share their count along a₂ and a₃)
Gap in r²SCAN+rVV10+U (eV): 0.94
Gap in HSE06 (eV): 1.47 ± 0.01
Least direct gap after the shift (eV): 1.47 ± 0.01
Gap in HSE06 with r²SCAN+U's spin–orbit change (eV): 1.41 ± 0.01
Mean electronic permittivity after the shift: 6.18 ± 0.01
Most that the missing bands could add to it, by the sum rule: 0.22
Mean permittivity with no shift: 7.00
Mean index at 1064 nm: 2.595 ± 0.002
Birefringence at 1064 nm without local fields: 1.124 ± 0.002
Energy at which absorption first reaches 1 per µm (eV): 1.61 ± 0.02
Absorption 0.5 eV above the least direct gap (1/µm): 12.3 ± 0.1
Ideal solar efficiency of a 500 nm film (%): 28.4 ± 0.5
Solar limit of a perfect absorber with the same gap (%): 32.5 ± 0.1



Wall time and hardware
r²SCAN+rVV10+U, self-consistent (for the spectrum), in VASP at 600 eV, 48 atoms of S15 (P1), 6 k-points, 285 bands: 3272 s on 60 CPU cores (AMD EPYC)
r²SCAN+rVV10+U, dielectric function at the held density (for the spectrum), in VASP at 600 eV, 48 atoms of S15 (P1), 2 k-points, 720 bands: 447 s on 60 CPU cores (AMD EPYC)
r²SCAN+rVV10+U, dielectric function at the held density (for the spectrum), in VASP at 600 eV, 48 atoms of S15 (P1), 3 k-points, 720 bands: 626 s on 60 CPU cores (AMD EPYC)
r²SCAN+rVV10+U, dipoles at single k-points at the held density (for the spectrum), in VASP at 600 eV, 48 atoms of S15 (P1), 2 k-points, 300 bands: 753 s on 60 CPU cores (AMD EPYC)
r²SCAN+U, self-consistent (for HSE06's gap), in VASP at 500 eV, 48 atoms of S15 (P1), 2 k-points, 285 bands: 1002 s on 30 CPU cores (AMD EPYC)
r²SCAN+U, continued with the band edges' points (for HSE06's gap), in VASP at 500 eV, 48 atoms of S15 (P1), 2 k-points, 285 bands: 472 s on 30 CPU cores (AMD EPYC)
HSE06, self-consistent from converged r²SCAN+U orbitals (for HSE06's gap), in VASP at 500 eV, 48 atoms of S15 (P1), 2 k-points, 255 bands: 1704 s on 30 CPU cores (AMD EPYC)
r²SCAN+U, self-consistent (for the error bar of HSE06's gap), in VASP at 500 eV, 48 atoms of S15 (P1), 2 k-points, 285 bands: 1109 s on 30 CPU cores (AMD EPYC)
r²SCAN+U, continued with the band edges' points (for the error bar of HSE06's gap), in VASP at 500 eV, 48 atoms of S15 (P1), 2 k-points, 285 bands: 403 s on 30 CPU cores (AMD EPYC)
HSE06, self-consistent from converged r²SCAN+U orbitals (for the error bar of HSE06's gap), in VASP at 500 eV, 48 atoms of S15 (P1), 2 k-points, 255 bands: 1096 s on 30 CPU cores (AMD EPYC)
r²SCAN+U, self-consistent (for the spin–orbit change), in VASP at 500 eV, 48 atoms of S15 (P1), 2 k-points, 285 bands: 804 s on 60 CPU cores (AMD EPYC)
r²SCAN+U, continued with the band edges' points (for the spin–orbit change), in VASP at 500 eV, 48 atoms of S15 (P1), 2 k-points, 285 bands: 420 s on 60 CPU cores (AMD EPYC)
Rough PBE+U steps, only to start the orbitals of spinors (for the spin–orbit change), in VASP at 500 eV, 48 atoms of S15 (P1), 3 k-points, 570 bands: 1245 s on 60 CPU cores (AMD EPYC)
r²SCAN+U with spin–orbit coupling, self-consistent (for the spin–orbit change), in VASP at 500 eV, 48 atoms of S15 (P1), 3 k-points, 570 bands: 3040 s on 60 CPU cores (AMD EPYC)
r²SCAN+U with spin–orbit coupling, continued with the band edges' points (for the spin–orbit change), in VASP at 500 eV, 48 atoms of S15 (P1), 3 k-points, 570 bands: 1078 s on 60 CPU cores (AMD EPYC)

Further known sources of error: the limited number of empty bands.
